# Thermal conductivity of the lattice: Zn4HI7, polymorph S12

The nominal charges in Zn4HI7 are Zn +2, H -1 and I -1.

Thermal conductivity of the lattice of polymorph S12, from three-phonon and isotope scattering in the learned potential (phono3py, relaxation times, with the terms between branches)
| T (K) | Mean over directions (W/(m K)) | Share from coherence between branches |
| --- | --- | --- |
| 100 | 1.54 | 4% |
| 200 | 0.827 | 12% |
| 300 | 0.605 | 19% |
| 600 | 0.393 | 38% |
| 900 | 0.325 | 49% |

At 300 K, in W/(m K)
| Mean | Error bar | Along a | Along b | Along c | Mean with 30 nm grains |
| --- | --- | --- | --- | --- | --- |
| 0.61 | ±0.19 | 0.703 | 0.335 | 0.840 | 0.448 |

Sources of the error bar of S12, added in quadrature
| Source | Arithmetic | Change (W/(m K)) |
| --- | --- | --- |
| Mesh, carried on to an endless one | (0.605 − 0.534)/(∛(288/108) − 1) | 0.184 |
| Range of the constants | 0.497 − 0.534 | −0.037 |

Diffusivity κ/C and effusivity √(κC) of S12, from the mean conductivity and the harmonic heat capacity
| T (K) | κ (W/(m K)) | C (MJ/(m³ K)) | Diffusivity (mm²/s) | Effusivity (W √s/(m² K)) |
| --- | --- | --- | --- | --- |
| 100 | 1.54 | 0.926 | 1.66 | 1190 |
| 300 | 0.605 | 1.14 | 0.532 | 830 |
| 600 | 0.393 | 1.19 | 0.330 | 680 |

The modes of S12 at 300 K, with medians weighted by the heat carried as particles
| Median frequency (THz) | Speed (km/s) | Lifetime (ps) | Mean free path (nm) |
| --- | --- | --- | --- |
| 0.7 | 1.01 | 12 | 13 |

Anharmonicity of S12
| T (K) | Width ÷ frequency, capped at 100%, mean by heat capacity | Heat capacity in overdamped modes | Anharmonic share of the rms force |
| --- | --- | --- | --- |
| 100 | 0.6% | 0.0% | 33% |
| 300 | 1.7% | 0.0% | 35% |
| 600 | 3.3% | 0.0% | 42% |

Limits and warnings
The bar is the mean's alone, and covers the mesh and the range of the third-order constants, but those constants weren't tested against DFT for S12. It doesn't cover the harmonic supercell's size, four-phonon scattering, the shift of frequencies with temperature or defects, which may matter more.
In S12 a coarser mesh changes the value at 300 K by −12%, so it isn't converged to better than that.
With the force constants interpolated between the supercell's own wave vectors, S12 has imaginary modes down to 0.08i THz, which are left out of any sum that meets them. At q = (0, 1/8, 0) in the conventional cell's reciprocal axes, interpolation gives 0.08i THz, and a supercell that holds that wave vector gives 0.14 THz. So that mode is an artefact of the interpolation.
In S12 42% of the rms force at 600 K isn't harmonic, so its values at that temperature and above are rough.
No separate long-range electric term is added to the phonons, so the splitting of longitudinal from transverse optical modes is missing at Γ and rough near it.
The values are for a perfect crystal, and assume that the phase survives at each temperature.

Wall time and hardware
The test of anharmonicity, the third-order constants and phono3py's three runs, in the learned potential, for S12 (24 atoms in the cell): 703 s on one H100 and 20 CPU cores, both shared with up to five other calculations.




Further known sources of error: the mesh of k-points or wave vectors.